# Searches of neighbouring compositions: Mg2SbP3O12

DFT here is VASP in r²SCAN+rVV10. “The potential” is a learned interatomic potential.

Mg3Sb2P4O18, as DFT relaxed it:
P-1; a 4.773, b 7.712, c 8.492, α 89.8, β 76.6, γ 77.1
Mg 1h 0.500 0.500 0.500
Mg 2i 0.698 0.165 0.302
Sb 2i 0.942 0.818 0.066
P 2i 0.864 0.552 0.771
P 2i 0.679 0.126 0.670
O 2i 0.634 0.948 0.631
O 2i 0.875 0.528 0.360
O 2i 0.738 0.079 0.064
O 2i 0.298 0.756 0.473
O 2i 0.922 0.728 0.848
O 2i 0.981 0.095 0.727
O 2i 0.424 0.397 0.282
O 2i 0.175 0.578 0.086
O 2i 0.561 0.772 0.181
Mg has 6 O at 1.95–2.28 Å; Sb has 6 O at 1.96–2.03 Å; P has 4 O at 1.48–1.61 Å.

The relaxation of Mg3Sb2P4O18 on the coarser k-mesh, printed by the script:
step   energy/eV  volume/Å³  force/(eV/Å)  pressure/GPa  cycles
   1  -266.79262    295.587        0.4049         2.297       9
   2  -266.84526    296.088        0.0512         0.003       9
   3  -266.84584    296.126        0.0062         -0.08       9

VASP's OSZICAR for Mg3Sb2P4O18, on the final 5×3×3 k-mesh:
       N       E                     dE             d eps       ncg     rms          rms(c)
DAV:   1    -0.266967202816E+03   -0.26697E+03   -0.51811E+00 10056   0.169E+01    0.334E+00
DAV:   2    -0.266855744952E+03    0.11146E+00   -0.71080E-01 10072   0.758E+00    0.212E+00
DAV:   3    -0.266847198064E+03    0.85469E-02   -0.14549E-01 10256   0.265E+00    0.129E+00
DAV:   4    -0.266847419866E+03   -0.22180E-03   -0.23763E-02 10360   0.182E+00    0.561E-01
DAV:   5    -0.266847203665E+03    0.21620E-03   -0.36876E-03  9904   0.618E-01    0.129E-01
DAV:   6    -0.266847113119E+03    0.90547E-04   -0.58621E-04  9896   0.255E-01    0.799E-02
DAV:   7    -0.266847116335E+03   -0.32160E-05   -0.16432E-04  9688   0.814E-02    0.238E-02
DAV:   8    -0.266847109117E+03    0.72174E-05   -0.47165E-06  4856   0.553E-02
   1 F= -.26684711E+03 E0= -.26684711E+03  d E =-.851652E-20

MgSbP3O11, as DFT relaxed it:
P1; a 4.874, b 8.461, c 10.536, α 103.9, β 90.0, γ 90.0
Mg 0.433 0.744 0.904
Mg 0.165 0.245 0.905
Sb 0.050 0.987 0.384
Sb 0.547 0.488 0.386
P 0.047 0.703 0.548
P 0.942 0.897 0.822
P 0.549 0.771 0.220
P 0.551 0.202 0.548
P 0.658 0.397 0.822
P 0.048 0.272 0.221
O 0.427 0.631 0.276
O 0.165 0.846 0.499
O 0.537 0.543 0.787
O 0.075 0.842 0.933
O 0.224 0.550 0.500
O 0.051 0.741 0.696
O 0.549 0.727 0.076
O 0.845 0.805 0.276
O 0.376 0.927 0.276
O 0.750 0.669 0.500
O 0.635 0.889 0.821
O 0.927 0.131 0.276
O 0.666 0.347 0.500
O 0.060 0.044 0.788
O 0.965 0.392 0.823
O 0.726 0.049 0.497
O 0.555 0.240 0.696
O 0.049 0.230 0.077
O 0.343 0.306 0.279
O 0.874 0.427 0.278
O 0.253 0.167 0.501
O 0.525 0.342 0.933
Mg has 4 O at 1.92–1.94 Å; Sb has 6 O at 1.95–1.98 Å; P has 4 O at 1.47–1.71 Å.

The relaxation of MgSbP3O11 on the coarser k-mesh, printed by the script:
step   energy/eV  volume/Å³  force/(eV/Å)  pressure/GPa  cycles
   1  -311.86736    428.159        0.3813         2.197      12
   2  -311.87205    419.653        0.3882         2.698      10
   3  -311.94972    423.025         0.068         -0.14      11
   4  -311.95174    423.509        0.0313        -0.123       9
   5   -311.9515    422.023        0.0537         0.138      10
   6   -311.9521    421.769        0.0256          0.05      11

VASP's OSZICAR for MgSbP3O11, on the final 5×3×3 k-mesh:
       N       E                     dE             d eps       ncg     rms          rms(c)
DAV:   1    -0.312029728326E+03   -0.31203E+03   -0.64901E+00 11920   0.201E+01    0.359E+00
DAV:   2    -0.311965388375E+03    0.64340E-01   -0.61789E-01 11808   0.596E+00    0.234E+00
DAV:   3    -0.311956008116E+03    0.93803E-02   -0.15884E-01 12448   0.316E+00    0.111E+00
DAV:   4    -0.311954162629E+03    0.18455E-02   -0.26653E-02 12000   0.143E+00    0.499E-01
DAV:   5    -0.311953396724E+03    0.76590E-03   -0.29494E-03 11824   0.416E-01    0.116E-01
DAV:   6    -0.311953168475E+03    0.22825E-03   -0.93487E-04 11800   0.233E-01    0.852E-02
DAV:   7    -0.311952939374E+03    0.22910E-03   -0.19793E-04 10552   0.191E-01    0.486E-02
DAV:   8    -0.311952937093E+03    0.22812E-05   -0.15202E-04 10304   0.680E-02    0.246E-02
DAV:   9    -0.311952930198E+03    0.68952E-05   -0.12068E-05  6312   0.518E-02
   1 F= -.31195293E+03 E0= -.31195293E+03  d E =-.773044E-11

MgSb2O6, as DFT relaxed it:
P42/mnm; a 4.655, b 4.655, c 9.259, α 90.0, β 90.0, γ 90.0
Mg 2a 0.000 0.000 0.000
Sb 4e 0.500 0.500 0.832
O 8j 0.698 0.698 0.671
O 4f 0.309 0.309 0.000
Mg has 6 O at 2.04–2.05 Å; Sb has 6 O at 1.98–2.00 Å.

The relaxation of MgSb2O6 on the coarser k-mesh, printed by the script:
step   energy/eV  volume/Å³  force/(eV/Å)  pressure/GPa  cycles
   1  -214.80223    202.717        0.0452        -1.585      13
   2  -214.81388    200.881        0.0165        -0.179      11
   3  -214.81397    200.668        0.0006         0.057      13

VASP's OSZICAR for MgSb2O6, on the final 5×5×3 k-mesh:
       N       E                     dE             d eps       ncg     rms          rms(c)
DAV:   1    -0.215655464833E+03   -0.21566E+03   -0.75214E+00  4392   0.563E+01    0.623E+00
DAV:   2    -0.214807141090E+03    0.84832E+00   -0.22042E+00  4192   0.463E+01    0.142E+00
DAV:   3    -0.214813802453E+03   -0.66614E-02   -0.50382E-01  4360   0.805E+00    0.109E+00
DAV:   4    -0.214814789330E+03   -0.98688E-03   -0.26815E-02  4368   0.241E+00    0.116E+00
DAV:   5    -0.214817156205E+03   -0.23669E-02   -0.60475E-03  4392   0.204E+00    0.306E-01
DAV:   6    -0.214815244942E+03    0.19113E-02   -0.54057E-03  4136   0.222E+00    0.527E-02
DAV:   7    -0.214815322641E+03   -0.77699E-04   -0.62293E-04  4336   0.299E-01    0.463E-02
DAV:   8    -0.214815326257E+03   -0.36161E-05   -0.16215E-05  2424   0.784E-02
   1 F= -.21481533E+03 E0= -.21481533E+03  d E =-.107535E-23

MgP2O6, as DFT relaxed it:
C2/c; a 9.620, b 8.761, c 4.972, α 90.0, β 108.0, γ 90.0
Mg 4e 0.000 0.109 0.750
P 8f 0.788 0.409 0.762
O 8f 0.852 0.254 0.805
O 8f 0.625 0.428 0.660
O 8f 0.145 0.503 0.453
Mg has 6 O at 1.99–2.12 Å; P has 4 O at 1.48–1.60 Å.

The relaxation of MgP2O6 on the coarser k-mesh, printed by the script:
step   energy/eV  volume/Å³  force/(eV/Å)  pressure/GPa  cycles
   1  -160.20465    203.274        0.0441        -1.642      10
   2  -160.21955    199.098        0.1267        -0.442      11
   3   -160.2231    197.674        0.0971         1.008      10
   4  -160.23067     199.54        0.0243        -0.029       9
   5  -160.23112    199.233        0.0028          0.01      10

VASP's OSZICAR for MgP2O6, on the final 5×4×4 k-mesh:
       N       E                     dE             d eps       ncg     rms          rms(c)
DAV:   1    -0.160286383834E+03   -0.16029E+03   -0.38495E+00  5896   0.214E+01    0.282E+00
DAV:   2    -0.160233522465E+03    0.52861E-01   -0.29288E-01  5712   0.854E+00    0.165E+00
DAV:   3    -0.160232770902E+03    0.75156E-03   -0.80491E-02  6216   0.225E+00    0.902E-01
DAV:   4    -0.160232315165E+03    0.45574E-03   -0.15689E-02  6408   0.192E+00    0.321E-01
DAV:   5    -0.160231110076E+03    0.12051E-02   -0.30119E-03  6352   0.963E-01    0.459E-02
DAV:   6    -0.160231222544E+03   -0.11247E-03   -0.10005E-03  5920   0.190E-01    0.625E-02
DAV:   7    -0.160231219036E+03    0.35070E-05   -0.32860E-05  4728   0.485E-02
   1 F= -.16023122E+03 E0= -.16023122E+03  d E =-.788101E-11

The lowest states of the two searches for Mg3SbP5O18, in the potential:
group  atoms  Å³/atom  meV/atom
P-1       54    11.65       0.0
P-1       54    11.65       0.0
P-1       54    11.68       0.3
P-1       54    11.68       0.3
P-1       54    11.70       2.0
P-1       54    11.70       2.0
P1        54    11.69       4.9
C2        54    11.65       5.4
C2        54    11.65       5.4
P-1       54    11.73       9.0
C2        54    11.72       9.1
C2        54    11.65       9.2

The lowest of them:
P-1; a 8.963, b 8.974, c 9.599, α 92.6, β 109.1, γ 117.5
Mg 2i 0.152 0.461 0.571
Mg 2i 0.832 0.813 0.911
Mg 2i 0.497 0.864 0.739
Sb 2i 0.641 0.431 0.063
P 2i 0.974 0.899 0.269
P 2i 0.304 0.227 0.445
P 2i 0.647 0.230 0.617
P 2i 0.978 0.566 0.786
P 2i 0.340 0.060 0.887
O 2i 0.982 0.066 0.868
O 2i 0.731 0.638 0.508
O 2i 0.655 0.771 0.695
O 2i 0.815 0.938 0.253
O 2i 0.924 0.726 0.302
O 2i 0.134 0.039 0.418
O 2i 0.636 0.385 0.244
O 2i 0.354 0.911 0.836
O 2i 0.308 0.073 0.030
O 2i 0.459 0.228 0.584
O 2i 0.629 0.075 0.672
O 2i 0.013 0.565 0.642
O 2i 0.960 0.711 0.844
O 2i 0.642 0.613 0.977
O 2i 0.787 0.394 0.753
O 2i 0.516 0.232 0.900
O 2i 0.693 0.261 0.481
O 2i 0.880 0.460 0.087
Mg has 5 or 6 O at 1.95–2.18 Å; Sb has 4 O at 1.81–1.96 Å; P has 4 O at 1.47–1.61 Å.

The lowest states of the two searches for Mg3Sb2P4O18, in the potential:
group  atoms  Å³/atom  meV/atom
P-1       27    10.95       0.0
P-1       54    11.91       3.2
P1        27    11.66      31.6
P1        54    11.13      31.8
P1        54    12.15      40.9
P1        54    12.24      41.8
P1        27    13.11      47.2
P1        27    12.28      48.3
P1        27    12.26      48.4
P-1       27    12.42      48.4
P1        27    12.88      48.6
P-1       27    11.44      49.4

The lowest of them:
P-1; a 4.771, b 7.702, c 8.482, α 89.7, β 76.9, γ 77.1
Mg 1h 0.500 0.500 0.500
Mg 2i 0.698 0.166 0.302
Sb 2i 0.942 0.819 0.066
P 2i 0.864 0.553 0.773
P 2i 0.676 0.126 0.672
O 2i 0.632 0.948 0.633
O 2i 0.875 0.522 0.358
O 2i 0.741 0.078 0.064
O 2i 0.302 0.756 0.471
O 2i 0.918 0.728 0.852
O 2i 0.977 0.096 0.729
O 2i 0.423 0.397 0.281
O 2i 0.171 0.580 0.087
O 2i 0.566 0.774 0.180
Mg has 6 O at 1.94–2.30 Å; Sb has 6 O at 1.94–2.02 Å; P has 4 O at 1.47–1.60 Å.

The lowest states of the two searches for Mg3SbP3O13, in the potential:
group  atoms  Å³/atom  meV/atom
P1        20    12.56       0.0
P1        20    12.46      17.6
P1        20    11.93      19.0
P1        20    12.49      24.0
P1        20    12.50      24.0
P1        20    11.15      26.0
P-1       40    11.91      28.3
P1        20    12.15      33.4
P1        20    12.77      36.3
P1        20    11.05      36.7
P1        20    12.81      39.8
P1        20    12.80      41.0

The lowest of them:
P1; a 5.351, b 6.317, c 7.853, α 86.3, β 71.7, γ 86.6
Mg 0.449 0.929 0.004
Mg 0.024 0.878 0.839
Mg 0.618 0.142 0.286
Sb 0.740 0.411 0.927
P 0.117 0.536 0.159
P 0.362 0.281 0.700
P 0.100 0.860 0.399
O 0.883 0.986 0.356
O 0.161 0.727 0.028
O 0.323 0.071 0.813
O 0.752 0.115 0.985
O 0.368 0.924 0.268
O 0.366 0.386 0.117
O 0.407 0.264 0.506
O 0.713 0.704 0.923
O 0.095 0.848 0.589
O 0.071 0.614 0.352
O 0.598 0.391 0.728
O 0.111 0.426 0.780
O 0.876 0.416 0.158
Mg has 5 O at 1.88–2.26 Å; Sb has 6 O at 1.85–2.16 Å; P has 4 O at 1.48–1.65 Å.

The lowest states of the two searches for MgSbP3O11, in the potential:
group  atoms  Å³/atom  meV/atom
P1        32    13.38       0.0
P1        32    13.50       1.1
P1        16    13.68       3.2
P1        16    13.68       3.2
P1        32    13.48       3.6
P1        16    13.65       3.8
P1        16    13.66       3.8
P1        32    13.54       4.1
P1        16    13.73       4.7
P1        16    13.69       5.2
P1        16    13.68       5.8
P1        16    13.76       6.7

The lowest of them:
P1; a 4.883, b 8.482, c 10.641, α 103.7, β 90.0, γ 90.0
Mg 0.445 0.740 0.907
Mg 0.153 0.241 0.908
Sb 0.050 0.991 0.385
Sb 0.548 0.491 0.385
P 0.047 0.706 0.545
P 0.947 0.888 0.820
P 0.550 0.776 0.223
P 0.551 0.205 0.545
P 0.651 0.388 0.821
P 0.049 0.276 0.224
O 0.434 0.636 0.279
O 0.158 0.850 0.497
O 0.533 0.538 0.792
O 0.082 0.829 0.927
O 0.229 0.556 0.496
O 0.051 0.741 0.691
O 0.549 0.733 0.082
O 0.843 0.813 0.279
O 0.373 0.929 0.280
O 0.753 0.668 0.496
O 0.642 0.881 0.820
O 0.934 0.136 0.279
O 0.660 0.351 0.498
O 0.064 0.039 0.791
O 0.956 0.383 0.822
O 0.731 0.056 0.494
O 0.552 0.241 0.691
O 0.049 0.234 0.082
O 0.341 0.313 0.281
O 0.871 0.428 0.280
O 0.256 0.166 0.498
O 0.517 0.327 0.927
Mg has 4 O at 1.91–1.94 Å; Sb has 6 O at 1.93–1.96 Å; P has 4 O at 1.46–1.70 Å.

The lowest states of the two searches for Mg4SbP5O19, in the potential:
group  atoms  Å³/atom  meV/atom
P1        58    13.54       0.0
P1        58    13.29       4.1
P1        58    12.63       4.6
P1        58    13.35       8.0
P1        58    13.41       8.3
P1        29    13.87       8.3
P1        58    14.17      25.8
P1        58    14.31      26.5
P1        58    13.57      33.0
P1        58    14.95      36.4
P1        58    13.96      37.8
P1        58    14.97      40.1

The lowest of them:
P1; a 8.411, b 8.462, c 11.577, α 87.6, β 77.0, γ 78.0
Mg 0.301 0.973 0.591
Mg 0.634 0.116 0.491
Mg 0.939 0.231 0.621
Mg 0.905 0.198 0.235
Mg 0.258 0.579 0.092
Mg 0.545 0.744 0.086
Mg 0.953 0.847 0.076
Mg 0.896 0.638 0.705
Sb 0.552 0.389 0.260
Sb 0.435 0.229 0.910
P 0.560 0.920 0.731
P 0.430 0.590 0.516
P 0.267 0.329 0.475
P 0.681 0.089 0.082
P 0.005 0.896 0.495
P 0.196 0.903 0.251
P 0.298 0.886 0.928
P 0.635 0.410 0.678
P 0.885 0.499 0.049
P 0.076 0.338 0.829
O 0.120 0.798 0.180
O 0.381 0.872 0.215
O 0.687 0.250 0.348
O 0.549 0.943 0.602
O 0.569 0.081 0.782
O 0.337 0.755 0.543
O 0.853 0.092 0.104
O 0.112 0.079 0.252
O 0.152 0.838 0.384
O 0.085 0.342 0.508
O 0.978 0.747 0.564
O 0.859 0.989 0.449
O 0.541 0.551 0.610
O 0.351 0.029 0.978
O 0.545 0.186 0.179
O 0.326 0.369 0.344
O 0.689 0.258 0.603
O 0.371 0.170 0.508
O 0.068 0.012 0.567
O 0.006 0.221 0.771
O 0.261 0.257 0.817
O 0.687 0.787 0.763
O 0.466 0.546 0.163
O 0.533 0.559 0.391
O 0.313 0.365 0.030
O 0.794 0.459 0.684
O 0.056 0.508 0.784
O 0.989 0.349 0.968
O 0.117 0.897 0.937
O 0.810 0.415 0.167
O 0.751 0.596 0.996
O 0.650 0.167 0.964
O 0.313 0.464 0.548
O 0.523 0.397 0.799
O 0.375 0.889 0.787
O 0.689 0.907 0.080
O 0.384 0.733 0.979
O 0.004 0.600 0.075
Mg has 4 or 5 O at 1.87–2.17 Å; Sb has 5 or 6 O at 1.82–2.09 Å; P has 4 O at 1.46–1.62 Å.

The lowest states of the two searches for Mg2Sb2P4O17, in the potential:
group  atoms  Å³/atom  meV/atom
P-1       25    12.19       0.0
P1        25    11.84       1.1
P-1       25    12.05       4.3
P1        50    12.27      11.8
P1        50    11.94      22.4
P1        25    11.87      25.4
P1        25    12.96      27.7
P1        50    12.88      35.0
P1        50    13.10      38.0
P1        25    12.35      38.8
P1        50    13.14      45.4
P1        50    13.31      48.3

The lowest of them:
P-1; a 5.154, b 5.611, c 10.750, α 87.6, β 86.8, γ 79.1
Mg 2i 0.643 0.229 0.013
Sb 2i 0.006 0.286 0.588
P 2i 0.530 0.055 0.745
P 2i 0.886 0.640 0.828
O 2i 0.248 0.455 0.492
O 2i 0.693 0.240 0.698
O 2i 0.706 0.951 0.330
O 2i 0.067 0.456 0.747
O 2i 0.034 0.795 0.896
O 2i 0.686 0.538 0.915
O 2i 0.469 0.071 0.884
O 2i 0.711 0.799 0.726
O 1b 0.000 0.000 0.500
Mg has 5 O at 1.96–2.13 Å; Sb has 6 O at 1.91–2.06 Å; P has 4 O at 1.50–1.59 Å.
